# A search under pressure: HfMo3F22

DFT here is VASP in r²SCAN+rVV10.

MoF6 at 0.5 GPa, as DFT relaxed it:
R-3; a 4.848, b 4.848, c 13.377, α 90.0, β 90.0, γ 120.0
Mo 3a 0.000 0.000 0.000
F 18f 0.666 0.025 0.254
Mo has 6 F at 1.83 Å.

VASP's OSZICAR for MoF6 at 0.5 GPa, and the stress from its OUTCAR, to which the script adds a correction for the finite basis (the Pulay stress):
       N       E                     dE             d eps       ncg     rms          rms(c)
DAV:   1    -0.626777119261E+02   -0.62678E+02   -0.10966E+00  8702   0.156E+01    0.341E+00
DAV:   2    -0.624838696593E+02    0.19384E+00   -0.55188E-01 11256   0.139E+01    0.152E+00
DAV:   3    -0.624435855294E+02    0.40284E-01   -0.59792E-02 10876   0.456E+00    0.548E-01
DAV:   4    -0.624445848712E+02   -0.99934E-03   -0.59868E-03  9312   0.658E-01    0.230E-01
DAV:   5    -0.624447588556E+02   -0.17398E-03   -0.54244E-04 10280   0.218E-01    0.405E-02
DAV:   6    -0.624447579991E+02    0.85655E-06   -0.27546E-05 11080   0.778E-02    0.160E-02
DAV:   7    -0.624447620704E+02   -0.40713E-05   -0.41842E-06  5660   0.274E-02    0.323E-03
DAV:   8    -0.624447625814E+02   -0.51107E-06   -0.13352E-06  4912   0.184E-02
   1 F= -.62444763E+02 E0= -.62444763E+02  d E =-.393709E-13
  in kB      -0.90313    -0.90313    -0.65035    -0.00000    -0.00000     0.00000
  external pressure =       -0.82 kB  Pullay stress =        0.00 kB

HfF4 at 0.5 GPa, as DFT relaxed it:
P42/m; a 7.807, b 7.807, c 7.628, α 90.0, β 90.0, γ 90.0
Hf 8k 0.183 0.319 0.770
F 4j 0.291 0.670 0.500
F 8k 0.711 0.440 0.809
F 8k 0.202 0.061 0.210
F 4i 0.000 0.500 0.699
F 4j 0.963 0.665 0.000
F 4j 0.697 0.182 0.000
Hf has 8 F at 2.02–2.16 Å.

VASP's OSZICAR for HfF4 at 0.5 GPa, and the stress from its OUTCAR, to which the script adds a correction for the finite basis (the Pulay stress):
       N       E                     dE             d eps       ncg     rms          rms(c)
DAV:   1    -0.635988687351E+03   -0.63599E+03   -0.14225E+01  3242   0.148E+01    0.107E+02
DAV:   2    -0.635576749868E+03    0.41194E+00   -0.11613E+00  3688   0.646E+00    0.710E+01
DAV:   3    -0.635567965068E+03    0.87848E-02   -0.40225E-01  3592   0.204E+00    0.831E+00
DAV:   4    -0.635543991388E+03    0.23974E-01   -0.86130E-02  3568   0.162E+00    0.691E-01
DAV:   5    -0.635543583103E+03    0.40828E-03   -0.74044E-03  3680   0.408E-01    0.113E+00
DAV:   6    -0.635543504717E+03    0.78386E-04   -0.36126E-04  3672   0.114E-01    0.332E-01
DAV:   7    -0.635543453801E+03    0.50917E-04   -0.13122E-05  2008   0.290E-02    0.331E-01
DAV:   8    -0.635543472570E+03   -0.18769E-04   -0.80754E-06  1712   0.299E-02    0.188E-01
DAV:   9    -0.635543462425E+03    0.10145E-04   -0.27776E-06  1528   0.107E-02
   1 F= -.63554346E+03 E0= -.63554346E+03  d E =-.143234E-16
  in kB       0.74776     0.74776     0.68842    -0.00002     0.00000     0.00000
  external pressure =        0.73 kB  Pullay stress =        0.00 kB
